# Thermal expansion and heat capacity: Y2Si3Se3F30, polymorph S827

The nominal charges in Y2Si3Se3F30 are Y +3, Si +4, Se +4 and F -1.

Thermal expansion and heat capacity of polymorph S827, from harmonic phonons in the learned potential
| T (K) | Heat capacity at a fixed cell (J/(K mol of atoms)) | Vibrational entropy (J/(K mol of atoms)) |
| --- | --- | --- |
| 50 | 6.53 | 5.18 |
| 100 | 10.85 | 11.10 |
| 150 | 14.12 | 16.16 |
| 200 | 16.48 | 20.56 |
| 250 | 18.19 | 24.43 |
| 300 | 19.47 | 27.86 |
| 350 | 20.45 | 30.94 |
| 400 | 21.21 | 33.73 |
| 450 | 21.81 | 36.26 |
| 500 | 22.28 | 38.58 |
| 600 | 22.96 | 42.71 |
| 700 | 23.42 | 46.29 |
| 800 | 23.74 | 49.44 |
| 900 | 23.97 | 52.25 |
| 1000 | 24.14 | 54.78 |

Limits and warnings
Polymorph S827's thermal expansion couldn't be calculated. To first order, warming to 300 K would strain it by 1.6% in the mean and 3.6% along one direction, and that theory is used only up to 1.7% and 3%. On the 12×12×4 mesh that gives the expansion, which can miss softer modes between its points, its lowest interpolated branch reaches 0.32i THz, and so soft a branch can make the strains from warming far too large.
For these phonons DFT's structure of S827 was relaxed afresh in the learned potential, which changed it by 5.1% in volume and up to 0.24 Å in an atom's place. The phonons are those of the result, which can differ from the search's structure too.
With the force constants interpolated between the supercell's own wave vectors, S827 has imaginary modes down to 0.33i THz, which are left out of any sum that meets them. At q = (−1/7, 1/7, 1/7) in the conventional cell's reciprocal axes, interpolation gives 0.33i THz, and a supercell that holds that wave vector gives 0.39 THz. So that mode is an artefact of the interpolation. False softness tends to overstate the atoms' thermal motion, and makes other values that hang on the lowest modes less sure.
In S827 62% of the rms force at 300 K isn't harmonic, so its values at that temperature and above are rough.
No separate long-range electric term is added to the phonons, so the splitting of longitudinal from transverse optical modes is missing at Γ and rough near it.
Values above room temperature assume that the phase survives.

Wall time and hardware
The relaxation and the phonons at rest, under strain and at each volume, with their tests, in the learned potential, for S827 (38 atoms in the cell): 118 s on one H100 and 20 CPU cores, both shared with up to five other calculations.
